# More states and competing phases in DFT: Rb3Er2Cl3O12

DFT here is VASP in r²SCAN+rVV10.

S3035, as DFT relaxed it:
P1; a 3.948, b 6.064, c 13.804, α 93.7, β 91.9, γ 94.0
Rb 0.854 0.748 0.545
Rb 0.920 0.299 0.802
Rb 0.966 0.904 0.044
Er 0.029 0.226 0.366
Er 0.445 0.792 0.300
Cl 0.458 0.792 0.826
Cl 0.656 0.438 0.131
Cl 0.373 0.268 0.587
O 0.366 0.471 0.654
O 0.511 0.082 0.397
O 0.980 0.928 0.258
O 0.021 0.232 0.540
O 0.436 0.004 0.887
O 0.478 0.242 0.079
O 0.405 0.079 0.649
O 0.243 0.559 0.392
O 0.801 0.801 0.785
O 0.685 0.398 0.236
O 0.422 0.623 0.129
O 0.450 0.613 0.896
Rb has 8 or 10 O at 2.78–3.32 Å (uncounted ones from 3.34); Er has 5 or 6 O at 2.09–2.53 Å; Cl has 3 O at 1.47–1.51 Å.

The relaxation of S3035 on the coarser k-mesh, printed by the script:
step   energy/eV  volume/Å³  force/(eV/Å)  pressure/GPa  cycles
   1   -231.3056    332.088        0.5578         0.116      11
   2  -231.30511    325.479        0.5649         0.804      19
   3  -231.33404    328.689        0.0936        -0.079      23
   4  -231.32575    328.411        0.1924        -0.073      16
   5  -231.33848    329.065         0.055         0.026      19
   6  -231.33905     328.99        0.0469        -0.032      42
   7  -231.33954    328.698        0.0225        -0.011      25
   8  -231.33935    328.695         0.019        -0.015      16

VASP's OSZICAR for S3035, on the final 6×4×2 k-mesh:
       N       E                     dE             d eps       ncg     rms          rms(c)
DAV:   1    -0.231334250343E+03   -0.23133E+03   -0.39106E+00 10200   0.186E+01    0.129E+01
DAV:   2    -0.231338411997E+03   -0.41617E-02   -0.28065E-01  9048   0.352E+00    0.880E+00
DAV:   3    -0.231342841897E+03   -0.44299E-02   -0.10129E-01 10376   0.240E+00    0.577E+00
DAV:   4    -0.231339713345E+03    0.31286E-02   -0.30033E-02  9272   0.134E+00    0.771E-01
DAV:   5    -0.231340616255E+03   -0.90291E-03   -0.13025E-02 10240   0.589E-01    0.160E+00
DAV:   6    -0.231340682866E+03   -0.66611E-04   -0.38766E-03  9744   0.483E-01    0.294E-01
DAV:   7    -0.231340666764E+03    0.16102E-04   -0.91923E-04  9760   0.184E-01    0.591E-01
DAV:   8    -0.231340584331E+03    0.82433E-04   -0.46935E-04  9840   0.143E-01    0.364E-01
DAV:   9    -0.231340592647E+03   -0.83153E-05   -0.12447E-04  9224   0.615E-02    0.985E-02
DAV:  10    -0.231340595158E+03   -0.25110E-05   -0.25514E-05  5472   0.318E-02
   1 F= -.23134060E+03 E0= -.23134060E+03  d E =-.442399E-14

RbClO3, as DFT relaxed it:
R3m; a 6.016, b 6.016, c 7.924, α 90.0, β 90.0, γ 120.0
Rb 3a 0.333 0.667 0.620
Cl 3a 0.333 0.667 0.155
O 9b 0.201 0.401 0.228
Rb has 12 O at 3.02–3.40 Å; Cl has 3 O at 1.50 Å.

The relaxation of RbClO3 on the coarser k-mesh, printed by the script:
step  energy/eV  volume/Å³  force/(eV/Å)  pressure/GPa  cycles
   1  -43.20341      88.36        0.0977         -0.97       8
   2  -43.21602     86.597        0.0732        -0.664      11
   3  -43.23153     84.328         0.019        -0.317      13
   4  -43.23497     82.253        0.0919         0.131      11
   5  -43.23566     82.796        0.0058        -0.034      12

VASP's OSZICAR for RbClO3, on the final 5×5×5 k-mesh:
       N       E                     dE             d eps       ncg     rms          rms(c)
DAV:   1    -0.432417485623E+02   -0.43242E+02   -0.84138E-01  1760   0.128E+01    0.119E+01
DAV:   2    -0.432353905957E+02    0.63580E-02   -0.49871E-02  2368   0.134E+00    0.268E+00
DAV:   3    -0.432354869257E+02   -0.96330E-04   -0.15228E-03  2256   0.260E-01    0.121E+00
DAV:   4    -0.432356925026E+02   -0.20558E-03   -0.85101E-04  2400   0.264E-01    0.125E-01
DAV:   5    -0.432357027531E+02   -0.10250E-04   -0.46768E-05  1680   0.582E-02    0.703E-02
DAV:   6    -0.432357035285E+02   -0.77548E-06   -0.10977E-05  2400   0.210E-02
   1 F= -.43235704E+02 E0= -.43235704E+02  d E =-.760746E-11

RbClO4, as DFT relaxed it:
Pnma; a 9.138, b 5.678, c 7.360, α 90.0, β 90.0, γ 90.0
Rb 4c 0.681 0.250 0.839
Cl 4c 0.571 0.250 0.310
O 8d 0.418 0.542 0.804
O 4c 0.932 0.250 0.096
O 4c 0.191 0.250 0.061
Rb has 12 O at 2.93–3.51 Å; Cl has 4 O at 1.44–1.45 Å.

The relaxation of RbClO4 on the coarser k-mesh, printed by the script:
step   energy/eV  volume/Å³  force/(eV/Å)  pressure/GPa  cycles
   1  -197.20076    406.468        0.2087        -1.284      14
   2  -197.24735    398.392         0.197        -0.925      12
   3  -197.29545    381.856        0.0185         0.014      14

VASP's OSZICAR for RbClO4, on the final 4×3×3 k-mesh:
       N       E                     dE             d eps       ncg     rms          rms(c)
DAV:   1    -0.197340376568E+03   -0.19734E+03   -0.36707E+00  3784   0.163E+01    0.261E+00
DAV:   2    -0.197299480627E+03    0.40896E-01   -0.42144E-01  3936   0.326E+00    0.405E+00
DAV:   3    -0.197305153799E+03   -0.56732E-02   -0.44158E-02  4928   0.864E-01    0.252E+00
DAV:   4    -0.197303943343E+03    0.12105E-02   -0.11859E-02  4232   0.435E-01    0.244E+00
DAV:   5    -0.197305726600E+03   -0.17833E-02   -0.88915E-03  4064   0.357E-01    0.272E+00
DAV:   6    -0.197305047071E+03    0.67953E-03   -0.16682E-03  3976   0.215E-01    0.238E+00
DAV:   7    -0.197305223604E+03   -0.17653E-03   -0.26479E-04  4480   0.800E-02    0.213E+00
DAV:   8    -0.197305175908E+03    0.47696E-04   -0.46536E-05  3648   0.320E-02    0.191E+00
DAV:   9    -0.197305117772E+03    0.58136E-04   -0.69204E-05  3640   0.338E-02    0.122E+00
DAV:  10    -0.197305102384E+03    0.15388E-04   -0.14011E-05  2136   0.183E-02    0.113E+00
DAV:  11    -0.197305064520E+03    0.37864E-04   -0.86549E-05  3992   0.371E-02    0.597E-01
DAV:  12    -0.197305059388E+03    0.51318E-05   -0.32283E-05  2824   0.240E-02
   1 F= -.19730506E+03 E0= -.19730506E+03  d E =-.146467E-29

Rb2ErCl5, as DFT relaxed it:
Pnma; a 9.141, b 7.248, c 14.547, α 90.0, β 90.0, γ 90.0
Rb 4c 0.180 0.250 0.414
Rb 4c 0.464 0.250 0.706
Er 4c 0.192 0.250 0.064
Cl 4c 0.028 0.250 0.207
Cl 8d 0.355 0.988 0.115
Cl 4c 0.285 0.250 0.895
Cl 4a 0.000 0.500 0.000
Rb has 19 or 20 neighbours at 3.20–5.17 Å (uncounted ones from 4.56); Er has 6 neighbours at 2.52–2.69 Å; Cl has 1 to 4 neighbours at 2.52–3.52 Å (uncounted ones from 3.41, among them Cl).

The relaxation of Rb2ErCl5 on the coarser k-mesh, printed by the script:
step   energy/eV  volume/Å³  force/(eV/Å)  pressure/GPa  cycles
   1   -457.3364   1030.529          0.13        -0.662      14
   2  -457.44669   1010.049        0.1308        -0.409      20
   3  -457.56421    976.839        0.0522        -0.032      22
   4  -457.57113    963.877         0.018         0.049      25

VASP's OSZICAR for Rb2ErCl5, on the final 3×3×2 k-mesh:
       N       E                     dE             d eps       ncg     rms          rms(c)
DAV:   1    -0.457567032814E+03   -0.45757E+03   -0.64460E+00  4144   0.995E+00    0.250E+01
DAV:   2    -0.457581250183E+03   -0.14217E-01   -0.37225E-01  4864   0.408E+00    0.194E+01
DAV:   3    -0.457604777614E+03   -0.23527E-01   -0.25020E-01  5056   0.149E+00    0.306E+01
DAV:   4    -0.457582421499E+03    0.22356E-01   -0.13747E-01  5032   0.118E+00    0.323E+00
DAV:   5    -0.457585850808E+03   -0.34293E-02   -0.36332E-02  5200   0.453E-01    0.263E+00
DAV:   6    -0.457586412707E+03   -0.56190E-03   -0.55502E-03  5072   0.217E-01    0.412E-01
DAV:   7    -0.457586582828E+03   -0.17012E-03   -0.13843E-03  4144   0.926E-02    0.701E-01
DAV:   8    -0.457586630733E+03   -0.47905E-04   -0.51103E-04  3352   0.688E-02    0.875E-01
DAV:   9    -0.457586614442E+03    0.16291E-04   -0.22822E-04  3080   0.520E-02    0.485E-01
DAV:  10    -0.457586612014E+03    0.24282E-05   -0.11793E-04  2720   0.429E-02    0.911E-02
DAV:  11    -0.457586615030E+03   -0.30157E-05   -0.49106E-05  2424   0.393E-02
   1 F= -.45758662E+03 E0= -.45758662E+03  d E =-.883161E-18
